# The study of a defect in HSE06 for F1-1: Mg5Sn4O2F14

Its self-consistent runs, the preliminary ones and those for corrections included. Energies and band edges depend on the cutoff and k-points, and different programs and functionals share no zero. A gap that is reported also takes in k-points off these meshes
| Program | Functional | Cutoff (eV) | Cell | Å³/atom | k-points | Energy (eV) | Band edges on its mesh (eV) | Pressure (GPa) | Largest force (eV/Å) |
| --- | --- | --- | --- | --- | --- | --- | --- | --- | --- |
| Our DFT code | r2scan+rvv10 | 500 | Mg10Sn8O4F28 | 13.688 | 10 | −92550.52662 | 6.0588 8.4725 | 0.251 | 0.1080 |
| Our DFT code | r2scan+rvv10 | 500 | Mg10Sn8O4F28 | 13.761 | 10 | −92550.53929 | 5.9992 8.3716 | 0.011 | 0.0086 |
| Our DFT code | r2scan+rvv10 | 500 | Mg10Sn8O4F28 | 13.761 | 36 | −92550.53942 | 6.0020 8.3715 | 0.011 | 0.0087 |
| Our DFT code | r2scan (the frozen core as stored) | 500 | Mg10Sn8O4F28 | 13.761 | 10 | −92580.94638 | 6.0191 8.4150 | 1.008 | 0.0228 |
| Our DFT code | r2scan (the frozen core as stored) | 500 | Mg10Sn8O4F28 | 13.761 | 36 | −92580.94650 | 6.0217 8.4150 | 1.008 | 0.0228 |
| Our DFT code | r2scan (the frozen core as stored) | 500 | Mg10Sn8O4F28 | 13.761 | 36 | −92580.94650 | 6.0217 8.4150 |  |  |
| Our DFT code | hse06 (the frozen core as stored) | 500 | Mg10Sn8O4F28 | 13.761 | 4 | −92418.40143 | 5.7290 8.6117 |  |  |
| Our DFT code | r2scan (the frozen core as stored) | 500 | Mg10Sn8O4F28 | 13.761 | 20 | −92580.94650 | 6.0217 8.4166 | 1.008 | 0.0228 |
| VASP | r2scan | 420 | Mg10Sn8O4F28 | 13.761 | 20 | −502.98287 |  | −3.689 | 0.1834 |
| VASP | r2scan+rvv10 | 420 | Mg10Sn8O4F28 | 13.761 | 20 | −490.92889 |  | −4.650 | 0.2035 |
| Our DFT code | r2scan | 500 | Mg10Sn8O4F28 | 13.761 | 10 | −92580.95318 | 6.0203 8.4140 | 1.005 | 0.0254 |
| Our DFT code | r2scan | 500 | Mg10Sn8O4F28 | 13.761 | 36 | −92580.95331 | 6.0230 8.4140 | 1.005 | 0.0254 |
| Our DFT code | r2scan | 500 | Mg10Sn8O4F28 | 13.761 | 10 | −92580.95318 | 6.0203 8.4140 |  |  |
| Our DFT code | r2scan | 500 | Mg10Sn8O4F28 | 13.761 | 13 | −92580.95340 | 6.0203 8.4163 |  |  |

Its other runs
| Program | Run | Functional | Cutoff or basis | Atoms | k-mesh | Charge | Energy (eV) | Levels round the gap (eV) |
| --- | --- | --- | --- | --- | --- | --- | --- | --- |
| VASP | supercell | pbesol | 420 eV | 100 | one point |  | −537.96873 | 1.872 2.091 4.676 5.044 |
| VASP | supercell | pbesol | 420 eV | 100 | one point | +1 | −538.44611 | 1.863 2.064 4.331 4.846 |
| VASP | supercell | pbesol | 420 eV | 100 | one point | +1 | −538.44697 | 1.746 2.018 4.594 4.894 |
| VASP | supercell | pbesol | 420 eV | 100 | one point | +1 | −538.46183 | 1.755 2.011 4.583 4.958 |
| VASP | supercell | pbesol | 420 eV | 100 | one point | -1 | −530.55512 | 2.036 3.524 4.814 4.871 |
| VASP | supercell | pbesol | 420 eV | 100 | one point | -1 | −529.81405 | 2.056 3.714 4.694 4.992 |
| VASP | supercell | pbesol | 420 eV | 100 | one point | -1 | −530.33363 | 2.095 3.113 4.749 5.025 |
| VASP | supercell | pbesol | 420 eV | 100 | one point | -1 | −530.54549 | 2.037 3.536 4.822 4.859 |
| VASP | supercell | pbesol | 420 eV | 100 | one point | -1 | −530.55117 | 2.051 3.481 4.798 4.892 |
| VASP | supercell | pbesol | 420 eV | 100 | one point |  | −534.42735 | 2.043 3.759 4.794 4.924; 1.866 2.059 4.136 4.930 |
| VASP | supercell | pbesol | 420 eV | 100 | one point |  | −534.42301 | 2.059 3.754 4.792 4.929; 1.862 2.074 4.131 4.934 |
| VASP | supercell | pbesol | 420 eV | 100 | one point |  | −534.42894 | 2.042 3.764 4.799 4.928; 1.859 2.058 4.140 4.934 |
| VASP | supercell | r2scan+rvv10 | 420 eV | 100 | one point |  | −981.91580 | 2.535 2.846 5.333 6.040 |
| VASP | supercell | r2scan+rvv10 | 420 eV | 100 | one point | +1 | −983.60182 | 2.429 2.741 5.267 5.946 |
| VASP | supercell | r2scan+rvv10 | 420 eV | 100 | one point | -1 | −973.96086 | 2.747 4.435 5.869 5.974 |
| VASP | supercell | r2scan+rvv10 | 420 eV | 100 | one point |  | −978.75152 | 2.725 4.469 5.801 5.979; 2.618 2.749 5.173 5.970 |
| VASP | supercell distorted for a carrier | pbesol | 420 eV | 100 | one point | +1 | −537.46348 | 1.848 1.975 2.855 4.120 |
| VASP | supercell distorted for a carrier | pbesol | 420 eV | 100 | one point | +1 | −537.46976 | 1.813 1.950 2.845 4.137 |
| VASP | supercell distorted for a carrier | pbesol | 420 eV | 100 | one point | +1 | −537.42629 | 1.826 1.944 2.828 4.094 |
| VASP | supercell | pbesol | 420 eV | 100 | one point |  | −537.96572 | 1.869 2.092 4.662 5.043 |
| VASP | supercell | hse06 | 420 eV | 100 | one point | +1 | −635.08125 | 2.087 2.449 5.533 6.217 |
| VASP | supercell | hse06 | 420 eV | 100 | one point |  | −634.13977 | 2.201 2.567 5.597 6.312 |
| VASP | supercell | hse06 | 420 eV | 100 | one point |  | −630.13197 | 2.432 4.314 6.070 6.260; 2.320 2.454 5.377 6.250 |
| VASP | supercell | hse06 | 420 eV | 100 | one point | -1 | −625.31917 | 2.455 4.230 6.144 6.249 |
